# Thermal expansion and heat capacity: Fe5Pd4O2F14, polymorph S326

The nominal charges in Fe5Pd4O2F14 are Fe +2, Pd +2, O -2 and F -1.

Thermal expansion and heat capacity of polymorph S326, from harmonic phonons in the learned potential
| At 300 K | Value | Error bar | The bar covers |
| --- | --- | --- | --- |
| Volume expansion, first order (10⁻⁶/K) | 22.9 | ±3.9 | supercell, mesh and strain; the two theories |
| Volume expansion, quasi-harmonic over volume (10⁻⁶/K) | 26.8 | ±3.9 | the two theories; the fit's range |
| Grüneisen parameter, αBV/Cv | 0.54 | ±0.09 | supercell, mesh and strain; the two theories |
| Cp (J/(K mol of atoms)) | 20.86 | ±0.03 | supercell, mesh and strain; the expansion's bar |
| Vibrational entropy (J/(K mol of atoms)) | 24.07 | ±0.01 | supercell, mesh and strain |
| Static bulk modulus (GPa) | 62.5 | ±0.1 | supercell, mesh and strain |
| Bulk modulus, quasi-harmonic over volume (GPa) | 57.0 | ±0.3 | the fit's range |
| Cp (J/(g K)) | 0.520 | ±0.001 | supercell, mesh and strain; the expansion's bar |
| Debye temperature of the hot limit, from the mean square frequency (K) | 613 | not calculated | nothing |

Linear expansion of S326 at 300 K, to first order (10⁻⁶/K)
| Run | Along a | Along b | Along c | Least principal value | Middle | Greatest |
| --- | --- | --- | --- | --- | --- | --- |
| Main | 10.1 | 9.1 | 3.7 | 3.6 | 8.5 | 10.9 |
| Repeated with other settings | 10.1 | 9.1 | 3.7 | 3.6 | 8.5 | 10.8 |

Against temperature
| T (K) | Volume expansion, first order (10⁻⁶/K) | Volume expansion, quasi-harmonic over volume (10⁻⁶/K) | Cp, first order (J/(g K)) | Bulk modulus, quasi-harmonic over volume (GPa) |
| --- | --- | --- | --- | --- |
| 100 | 7.7 | 9.0 | 0.249 | 60.0 |
| 200 | 18.1 | 20.6 | 0.435 | 58.6 |
| 300 | 22.9 | 26.8 | 0.520 | 57.0 |
| 400 | 25.2 | 30.6 | 0.561 | 55.4 |
| 600 | 27.1 | 36.3 | 0.597 | 51.8 |
| 900 | 28.0 | 44.8 | 0.617 | 46.0 |

Sources of the error bar on the first-order volume expansion of S326, added in quadrature
| Source | Arithmetic | Change (10⁻⁶/K) |
| --- | --- | --- |
| supercell, mesh and strain | 22.90 − 22.91 | −0.01 |
| the two theories | 26.77 − 22.91 | 3.86 |

Limits and warnings
No bar covers anharmonicity beyond the quasi-harmonic level or the functional's error.
For these phonons DFT's structure of S326 was relaxed afresh in the learned potential, which changed it by 0.6% in volume and up to 0.33 Å in an atom's place. The phonons are those of the result, which can differ from the search's structure too.
The potential has no spins, so magnetic order, its heat capacity and its coupling to the lattice are left out.
No separate long-range electric term is added to the phonons, so the splitting of longitudinal from transverse optical modes is missing at Γ and rough near it.
Values above room temperature assume that the phase survives. The electrons' heat capacity is left out.

Wall time and hardware
The relaxation and the phonons at rest, under strain and at each volume, with their tests, in the learned potential, for S326 (50 atoms in the cell): 127 s on one H100 and 20 CPU cores, both shared with up to five other calculations.
